# Excerpts of the DFT runs: Mn3VSb3O13

Calculated with VASP (r²SCAN+rVV10).

The nominal charges in Mn3VSb3O13 are Mn +2, V +5, Sb +5 and O -2.

VASP, the last line of OSZICAR for every state that had DFT:
polymorph F3, state F3-1, 20 atoms: 1 F= -.25280740E+03 E0= -.25280740E+03  d E =-.749707E-11  mag=    12.9999
    E0 / atoms = -252.80740 / 20 = -12.64037 eV
polymorph F1, state F1-2, 40 atoms: 1 F= -.50556641E+03 E0= -.50556641E+03  d E =-.922083E-16  mag=    28.0000
    E0 / atoms = -505.56641 / 40 = -12.63916 eV
polymorph S10, state S10, 20 atoms: 1 F= -.25258075E+03 E0= -.25258075E+03  d E =-.113106E-18  mag=    15.0000
    E0 / atoms = -252.58075 / 20 = -12.62904 eV
polymorph S65, state S36, 40 atoms: 1 F= -.50512927E+03 E0= -.50512927E+03  d E =-.428443E-11  mag=    29.9999
    E0 / atoms = -505.12927 / 40 = -12.62823 eV
polymorph S65, state S65, 40 atoms: 1 F= -.50512922E+03 E0= -.50512922E+03  d E =-.613479E-11  mag=    29.9999
    E0 / atoms = -505.12922 / 40 = -12.62823 eV
polymorph F1, state F1-1, 40 atoms: 1 F= -.50512873E+03 E0= -.50512873E+03  d E =-.266258E-16  mag=    28.0000
    E0 / atoms = -505.12873 / 40 = -12.62822 eV
polymorph S65, state S28, 40 atoms: 1 F= -.50512766E+03 E0= -.50512766E+03  d E =-.197116E-13  mag=    29.9999
    E0 / atoms = -505.12766 / 40 = -12.62819 eV
polymorph F2, state F2-1, 40 atoms: 1 F= -.50493265E+03 E0= -.50493265E+03  d E =-.462519E-31  mag=    30.0000
    E0 / atoms = -504.93265 / 40 = -12.62332 eV
polymorph S111, state S111, 40 atoms: 1 F= -.50470469E+03 E0= -.50470469E+03  d E =-.319967E-13  mag=    30.0001
    E0 / atoms = -504.70469 / 40 = -12.61762 eV
polymorph F1, state F1-SQS, 40 atoms: 1 F= -.50459276E+03 E0= -.50459276E+03  d E =-.414815E-09  mag=    23.9997
    E0 / atoms = -504.59276 / 40 = -12.61482 eV
polymorph S119, state S119, 20 atoms: 1 F= -.25225697E+03 E0= -.25225697E+03  d E =-.103776E-68  mag=    14.9999
    E0 / atoms = -252.25697 / 20 = -12.61285 eV
The same for the competing phases that are in no reaction up to 1200 K:
O6Sb4 (a lone molecule), 10 atoms: 1 F= -.14789899E+03 E0= -.14789899E+03  d E =-.242656E-25
    E0 / atoms = -147.89899 / 10 = -14.78990 eV
O2 (a lone molecule), 2 atoms: 1 F= -.11518326E+02 E0= -.11518326E+02  d E =-.439420E-29  mag=     2.0000
    E0 / atoms = -11.51833 / 2 = -5.75916 eV

VASP's OSZICAR for state F3-1:
       N       E                     dE             d eps       ncg     rms          rms(c)
DAV:   1     0.519029960726E+04    0.51903E+04   -0.63430E+04 32232   0.138E+04
DAV:   2     0.180903454805E+04   -0.33813E+04   -0.30150E+04 30176   0.271E+03
DAV:   3     0.248802807902E+03   -0.15602E+04   -0.14657E+04 32592   0.102E+03
DAV:   4    -0.178867266007E+03   -0.42767E+03   -0.39362E+03 34388   0.643E+02
DAV:   5    -0.294634010183E+03   -0.11577E+03   -0.10986E+03 34208   0.488E+02
DAV:   6    -0.331933585443E+03   -0.37300E+02   -0.35633E+02 35256   0.246E+02    0.619E+01
DAV:   7    -0.251315332541E+03    0.80618E+02   -0.14850E+02 33752   0.216E+02    0.360E+01
DAV:   8    -0.250756138713E+03    0.55919E+00   -0.72053E+01 35264   0.124E+02    0.266E+01
DAV:   9    -0.251705507857E+03   -0.94937E+00   -0.26063E+01 35264   0.718E+01    0.245E+01
DAV:  10    -0.251989063461E+03   -0.28356E+00   -0.94340E+00 35024   0.553E+01    0.180E+01
DAV:  11    -0.252618180005E+03   -0.62912E+00   -0.39442E+00 34104   0.369E+01    0.111E+01
DAV:  12    -0.252827811337E+03   -0.20963E+00   -0.18396E+00 33712   0.260E+01    0.421E+00
DAV:  13    -0.252786614996E+03    0.41196E-01   -0.79626E-01 35232   0.182E+01    0.243E+00
DAV:  14    -0.252799173551E+03   -0.12559E-01   -0.24391E-01 34816   0.771E+00    0.122E+00
DAV:  15    -0.252803663143E+03   -0.44896E-02   -0.84597E-02 34336   0.552E+00    0.964E-01
DAV:  16    -0.252806729516E+03   -0.30664E-02   -0.33382E-02 35232   0.218E+00    0.554E-01
DAV:  17    -0.252806907258E+03   -0.17774E-03   -0.87989E-03 35232   0.162E+00    0.348E-01
DAV:  18    -0.252807239700E+03   -0.33244E-03   -0.34676E-03 35248   0.839E-01    0.144E-01
DAV:  19    -0.252807322190E+03   -0.82490E-04   -0.11710E-03 33248   0.522E-01    0.891E-02
DAV:  20    -0.252807356312E+03   -0.34122E-04   -0.43320E-04 29128   0.238E-01    0.242E-02
DAV:  21    -0.252807374768E+03   -0.18456E-04   -0.16826E-04 24872   0.190E-01    0.181E-02
DAV:  22    -0.252807387701E+03   -0.12934E-04   -0.67513E-05 19912   0.949E-02    0.812E-03
DAV:  23    -0.252807395105E+03   -0.74035E-05   -0.25811E-05 17512   0.825E-02    0.379E-03
DAV:  24    -0.252807397616E+03   -0.25114E-05   -0.10886E-05 16256   0.532E-02
   1 F= -.25280740E+03 E0= -.25280740E+03  d E =-.749707E-11  mag=    12.9999

VASP's OUTCAR for state F3-1, positions and forces, with the atoms in the order O O O O O O O O O O O O O V Mn Mn Mn Sb Sb Sb:
 POSITION                                       TOTAL-FORCE (eV/Angst)
 -----------------------------------------------------------------------------------
      3.11690      1.15139      0.08798         0.002211     -0.006353     -0.002182
      2.73847      3.70330      1.36283         0.006637      0.000337     -0.000097
      5.14052      5.35124      7.81141        -0.003849      0.002271      0.004243
      4.60177      2.45962      6.27128        -0.005096     -0.001511     -0.000191
      2.15801      1.63548      2.66351         0.004325      0.002161     -0.003556
      4.58767      2.70305      3.45310        -0.007677      0.003327      0.003973
      2.31436      1.88359      5.37483         0.006617     -0.000995     -0.000468
      2.63482      4.41902      6.55825         0.006170      0.001361     -0.005209
      4.88696      5.48157      1.96055        -0.005026      0.002701     -0.002739
      2.32293      1.62748      8.13370         0.001473      0.000135     -0.003540
      5.07428      2.94591      0.82959        -0.001129      0.005604     -0.003237
      4.56624      5.14432      5.12524        -0.004706     -0.006566      0.006803
      2.04050      4.27449      3.88291         0.006221     -0.007551      0.006803
      3.58487      1.86885      1.80507         0.002681      0.000116     -0.000141
      0.89783      0.92395      4.11241        -0.003213     -0.000169      0.004286
      1.18789      3.56339      2.36236         0.002603      0.001823     -0.000807
      6.02045      3.40627      7.49037         0.000388      0.000984      0.000317
      4.12863      4.60154      0.30825        -0.005680     -0.002071     -0.001676
      3.47115      3.48416      4.93813        -0.001077      0.005304     -0.000292
      3.69052      6.09670      6.71257        -0.001873     -0.000909     -0.002291
 -----------------------------------------------------------------------------------
    total drift:                                0.005671     -0.005049      0.009091
